# More states and competing phases in DFT: Na3Hg2HN6O19

DFT here is VASP in r²SCAN+rVV10.

N, as DFT relaxed it:
P42/mnm; a 3.963, b 3.963, c 5.140, α 90.0, β 90.0, γ 90.0
N 4f 0.902 0.902 0.000
N has 1 neighbours at 1.10 Å.

The relaxation of N on the coarser k-mesh, printed by the script:
step  energy/eV  volume/Å³  force/(eV/Å)  pressure/GPa  cycles
   1  -36.09055     89.163        0.7985          0.74       8
   2   -36.0929     87.388        0.8177         0.817       9
   3  -36.09998     82.655        0.3877         0.419       8
   4  -36.10111     82.069        0.0048        -0.115       8
   5  -36.10132     81.142        0.0217        -0.126       8
   6  -36.10168     80.093        0.0029        -0.033       7
   7  -36.10164     80.718        0.0047        -0.097       9

VASP's OSZICAR for N, on the final 8×8×7 k-mesh:
       N       E                     dE             d eps       ncg     rms          rms(c)
DAV:   1    -0.361053631747E+02   -0.36105E+02   -0.62533E-01  2880   0.129E+01    0.654E-01
DAV:   2    -0.361016075622E+02    0.37556E-02   -0.13183E-02  3856   0.107E+00    0.344E-01
DAV:   3    -0.361016013396E+02    0.62225E-05   -0.34395E-03  4232   0.624E-01    0.723E-02
DAV:   4    -0.361016442937E+02   -0.42954E-04   -0.12937E-04  4576   0.113E-01    0.242E-02
DAV:   5    -0.361016557578E+02   -0.11464E-04   -0.96922E-06  3792   0.270E-02    0.373E-03
DAV:   6    -0.361016569799E+02   -0.12221E-05   -0.75123E-07  3240   0.107E-02    0.120E-03
DAV:   7    -0.361016577016E+02   -0.72174E-06   -0.36364E-07  3216   0.700E-03
   1 F= -.36101658E+02 E0= -.36101658E+02  d E =-.258991E-11

HgH4N2O8, as DFT relaxed it:
P21/c; a 5.431, b 6.130, c 10.009, α 90.0, β 102.8, γ 90.0
Hg 2a 0.000 0.500 0.500
H 4e 0.863 0.135 0.391
H 4e 0.623 0.217 0.446
N 4e 0.236 0.148 0.294
O 4e 0.378 0.116 0.216
O 4e 0.006 0.096 0.260
O 4e 0.318 0.234 0.411
O 4e 0.810 0.195 0.473
Hg has 2 O at 2.12 Å; H has 1 O at 0.99–1.00 Å; N has 3 O at 1.24–1.27 Å.

The relaxation of HgH4N2O8 on the coarser k-mesh, printed by the script:
step   energy/eV  volume/Å³  force/(eV/Å)  pressure/GPa  cycles
   1   -272.1355      337.2        0.1852        -0.973       8
   2  -272.17811    330.497        0.1889        -0.639      10
   3  -272.23842      324.2        0.1332        -0.364      10
   4   -272.2688    321.741        0.1034        -0.323      10
   5  -272.28126    319.259        0.0958         0.115       9
   6  -272.28505    319.315        0.1222         -0.29      10
   7  -272.28923    319.406        0.0609        -0.151      11
   8  -272.29115    319.925        0.0448        -0.134      11
   9  -272.29504    321.102        0.0749        -0.246      10
  10  -272.29665    321.536        0.0405        -0.175      10
  11  -272.29812    322.097        0.0915        -0.218      11
  12  -272.30729    322.802        0.0986        -0.261      10
  13  -272.31336    323.213        0.1328        -0.282      10
  14  -272.32106    323.466        0.1287        -0.254      10
  15  -272.32842    323.568        0.1077        -0.187      10
  16  -272.33588    323.715           0.1        -0.161      10
  17  -272.34174    323.889        0.0629        -0.089      10
  18  -272.34466    324.286          0.09        -0.191      10
  19  -272.33963    324.447        0.2549         0.118      11
  20  -272.34539    324.385        0.0501        -0.077      11
  21  -272.34626    324.992        0.0664        -0.116      11
  22  -272.34658    324.907        0.0292        -0.141      11

VASP's OSZICAR for HgH4N2O8, on the final 5×4×3 k-mesh:
       N       E                     dE             d eps       ncg     rms          rms(c)
DAV:   1    -0.272361120896E+03   -0.27236E+03   -0.35337E+00  7185   0.180E+01    0.212E+00
DAV:   2    -0.272356956830E+03    0.41641E-02   -0.23115E-01  9180   0.355E+00    0.128E+00
DAV:   3    -0.272357565998E+03   -0.60917E-03   -0.18362E-02  8820   0.895E-01    0.549E-01
DAV:   4    -0.272357724221E+03   -0.15822E-03   -0.21349E-03  9630   0.337E-01    0.129E-01
DAV:   5    -0.272357810072E+03   -0.85851E-04   -0.40422E-04  8790   0.122E-01    0.293E-02
DAV:   6    -0.272357821352E+03   -0.11280E-04   -0.28628E-05  6750   0.440E-02    0.186E-02
DAV:   7    -0.272357825823E+03   -0.44717E-05   -0.10276E-05  5250   0.241E-02
   1 F= -.27235783E+03 E0= -.27235783E+03  d E =-.304209E-27
